# More states and competing phases in DFT: Bi3SbW3I32

DFT here is VASP in r²SCAN+rVV10.

S14, as DFT relaxed it:
P1; a 11.743, b 11.790, c 14.564, α 67.0, β 81.3, γ 60.4
Bi 0.195 0.421 0.985
Bi 0.310 0.001 0.981
Bi 0.765 0.735 0.967
Sb 0.494 0.552 0.984
W 0.357 0.979 0.479
W 0.030 0.658 0.452
W 0.678 0.305 0.489
I 0.832 0.121 0.838
I 0.571 0.940 0.364
I 0.558 0.014 0.840
I 0.896 0.260 0.387
I 0.097 0.995 0.105
I 0.237 0.252 0.356
I 0.273 0.881 0.849
I 0.147 0.304 0.841
I 0.482 0.360 0.611
I 0.538 0.694 0.119
I 0.676 0.281 0.106
I 0.387 0.128 0.110
I 0.555 0.290 0.366
I 0.985 0.714 0.829
I 0.838 0.905 0.041
I 0.701 0.593 0.850
I 0.250 0.551 0.105
I 0.428 0.454 0.854
I 0.966 0.421 0.112
I 0.241 0.624 0.341
I 0.923 0.621 0.321
I 0.147 0.023 0.587
I 0.477 0.709 0.602
I 0.816 0.327 0.642
I 0.826 0.688 0.571
I 0.794 0.035 0.601
I 0.464 0.037 0.593
I 0.143 0.699 0.577
I 0.611 0.575 0.405
I 0.907 0.936 0.346
I 0.266 0.917 0.358
I 0.145 0.382 0.558
Bi has 6 I at 2.88–3.33 Å; Sb has 6 I at 2.81–3.36 Å; W has 5 or 6 I at 2.56–2.74 Å; I–I contacts of 2.90–3.03 Å.

The relaxation of S14 on the coarser k-mesh, printed by the script:
step    energy/eV  volume/Å³  force/(eV/Å)  pressure/GPa  cycles
   1  -1145.27443   1537.509        0.2478         0.846      18
   2  -1145.37361   1568.464        0.2413         0.559      31
   3  -1145.48317   1606.771        0.0554         0.018      19
   4  -1145.49142   1611.624        0.0448        -0.028      14
   5   -1145.4954   1611.983         0.023        -0.028      13

VASP's OSZICAR for S14, on the final 3×3×2 k-mesh:
       N       E                     dE             d eps       ncg     rms          rms(c)
DAV:   1    -0.114961166513E+04   -0.11496E+04   -0.11118E+01  5648   0.119E+01    0.715E+01
DAV:   2    -0.115030170939E+04   -0.69004E+00   -0.15055E+01  5460   0.946E+00    0.327E+01
DAV:   3    -0.116221506251E+04   -0.11913E+02   -0.33003E+01  6588   0.187E+01    0.430E+01
DAV:   4    -0.114815227640E+04    0.14063E+02   -0.16312E+01  5432   0.860E+00    0.120E+01
DAV:   5    -0.114614134377E+04    0.20109E+01   -0.34341E+00  7156   0.651E+00    0.734E+00
DAV:   6    -0.114588426362E+04    0.25708E+00   -0.10311E+00  5516   0.184E+00    0.536E+00
DAV:   7    -0.114563375573E+04    0.25051E+00   -0.25127E-01  7432   0.145E+00    0.463E+00
DAV:   8    -0.114560497307E+04    0.28783E-01   -0.96229E-02  5428   0.589E-01    0.314E+00
DAV:   9    -0.114556192774E+04    0.43045E-01   -0.49301E-02  6956   0.560E-01    0.253E+00
DAV:  10    -0.114550453943E+04    0.57388E-01   -0.60664E-02  5708   0.536E-01    0.105E+00
DAV:  11    -0.114550894626E+04   -0.44068E-02   -0.50119E-02  6776   0.471E-01    0.634E-01
DAV:  12    -0.114551092667E+04   -0.19804E-02   -0.26435E-03  5260   0.135E-01    0.681E-01
DAV:  13    -0.114550994861E+04    0.97807E-03   -0.94916E-04  7064   0.118E-01    0.431E-01
DAV:  14    -0.114551009170E+04   -0.14310E-03   -0.11091E-03  4876   0.665E-02    0.177E-01
DAV:  15    -0.114551013863E+04   -0.46929E-04   -0.27300E-04  6816   0.522E-02    0.129E-01
DAV:  16    -0.114551013285E+04    0.57825E-05   -0.43222E-05  3840   0.184E-02
   1 F= -.11455101E+04 E0= -.11455101E+04  d E =-.508265E-12

S18, as DFT relaxed it:
P1; a 11.750, b 11.789, c 14.502, α 67.2, β 81.6, γ 60.4
Bi 0.299 0.012 0.981
Bi 0.482 0.558 0.984
Bi 0.758 0.741 0.965
Sb 0.184 0.428 0.984
W 0.352 0.976 0.479
W 0.025 0.655 0.452
W 0.673 0.303 0.486
I 0.825 0.124 0.837
I 0.566 0.939 0.362
I 0.549 0.020 0.840
I 0.890 0.257 0.383
I 0.089 0.999 0.105
I 0.232 0.248 0.357
I 0.263 0.887 0.850
I 0.133 0.311 0.842
I 0.479 0.360 0.609
I 0.528 0.701 0.118
I 0.674 0.280 0.109
I 0.371 0.144 0.109
I 0.548 0.289 0.365
I 0.977 0.719 0.829
I 0.828 0.911 0.041
I 0.692 0.602 0.847
I 0.234 0.555 0.105
I 0.410 0.457 0.851
I 0.962 0.424 0.108
I 0.236 0.622 0.341
I 0.920 0.616 0.321
I 0.142 0.019 0.586
I 0.473 0.705 0.601
I 0.814 0.325 0.640
I 0.822 0.684 0.571
I 0.790 0.034 0.599
I 0.463 0.031 0.593
I 0.137 0.698 0.577
I 0.608 0.572 0.404
I 0.901 0.932 0.345
I 0.264 0.912 0.356
I 0.144 0.379 0.559
Bi has 6 I at 2.87–3.35 Å; Sb has 6 I at 2.92–3.19 Å; W has 5 or 6 I at 2.56–2.76 Å; I–I contacts of 2.89–3.04 Å.

The relaxation of S18 on the coarser k-mesh, printed by the script:
step    energy/eV  volume/Å³  force/(eV/Å)  pressure/GPa  cycles
   1   -1145.2683   1537.261        0.2411          0.86      19
   2  -1145.36586    1568.21        0.2378         0.569      25
   3  -1145.47328   1605.905        0.0646         0.025      19
   4   -1145.4811   1608.503        0.0422        -0.019      14
   5   -1145.4842    1607.04        0.0255        -0.013      13

VASP's OSZICAR for S18, on the final 3×3×2 k-mesh:
       N       E                     dE             d eps       ncg     rms          rms(c)
DAV:   1    -0.115181304283E+04   -0.11518E+04   -0.14572E+01  5456   0.143E+01    0.610E+01
DAV:   2    -0.114945749307E+04    0.23555E+01   -0.86896E+00  5820   0.105E+01    0.362E+01
DAV:   3    -0.115498929385E+04   -0.55318E+01   -0.27301E+01  6472   0.155E+01    0.393E+01
DAV:   4    -0.114731798402E+04    0.76713E+01   -0.13035E+01  5488   0.871E+00    0.106E+01
DAV:   5    -0.114565767703E+04    0.16603E+01   -0.32131E+00  7024   0.607E+00    0.677E+00
DAV:   6    -0.114556703817E+04    0.90639E-01   -0.12859E+00  5576   0.219E+00    0.363E+00
DAV:   7    -0.114553722861E+04    0.29810E-01   -0.28349E-01  6876   0.161E+00    0.311E+00
DAV:   8    -0.114554256948E+04   -0.53409E-02   -0.34839E-02  5444   0.439E-01    0.242E+00
DAV:   9    -0.114549438759E+04    0.48182E-01   -0.10040E-01  6228   0.691E-01    0.165E+00
DAV:  10    -0.114549251355E+04    0.18740E-02   -0.55012E-02  5484   0.515E-01    0.529E-01
DAV:  11    -0.114549128934E+04    0.12242E-02   -0.15261E-02  6636   0.353E-01    0.228E-01
DAV:  12    -0.114549213444E+04   -0.84510E-03   -0.36483E-03  5600   0.131E-01    0.214E-01
DAV:  13    -0.114549221897E+04   -0.84532E-04   -0.31106E-04  6828   0.691E-02    0.223E-01
DAV:  14    -0.114549226620E+04   -0.47229E-04   -0.24385E-04  4552   0.336E-02    0.192E-01
DAV:  15    -0.114549227338E+04   -0.71810E-05   -0.20212E-04  6088   0.464E-02    0.163E-01
DAV:  16    -0.114549227837E+04   -0.49881E-05   -0.74397E-05  4248   0.209E-02
   1 F= -.11454923E+04 E0= -.11454923E+04  d E =-.182776E-11

S19, as DFT relaxed it:
P1; a 11.439, b 11.525, c 14.526, α 101.1, β 90.5, γ 118.9
Bi 0.827 0.321 0.994
Bi 0.692 0.625 0.980
Bi 0.244 0.450 0.979
Sb 0.520 0.906 0.998
W 0.104 0.279 0.458
W 0.440 0.957 0.534
W 0.624 0.449 0.454
I 0.142 0.001 0.888
I 0.069 0.445 0.604
I 0.433 0.400 0.851
I 0.491 0.455 0.308
I 0.933 0.844 0.131
I 0.062 0.115 0.576
I 0.716 0.814 0.860
I 0.868 0.533 0.873
I 0.060 0.815 0.717
I 0.503 0.686 0.118
I 0.374 0.983 0.124
I 0.658 0.411 0.108
I 0.834 0.794 0.315
I 0.997 0.252 0.842
I 0.219 0.235 0.077
I 0.278 0.685 0.872
I 0.798 0.126 0.117
I 0.556 0.085 0.871
I 0.082 0.542 0.120
I 0.193 0.853 0.442
I 0.516 0.178 0.403
I 0.180 0.140 0.332
I 0.185 0.481 0.367
I 0.716 0.471 0.627
I 0.702 0.112 0.601
I 0.744 0.739 0.500
I 0.391 0.428 0.552
I 0.389 0.775 0.626
I 0.842 0.480 0.377
I 0.505 0.851 0.376
I 0.858 0.157 0.383
I 0.391 0.128 0.651
Bi has 6 I at 2.96–3.24 Å; Sb has 5 I at 2.78–3.27 Å; W has 5 or 6 I at 2.53–3.03 Å; I–I contacts of 2.77–2.96 Å.

The relaxation of S19 on the coarser k-mesh, printed by the script:
step    energy/eV  volume/Å³  force/(eV/Å)  pressure/GPa  cycles
   1  -1145.29811   1570.669        0.2262         0.733      21
   2  -1145.35943   1602.287        0.2194         0.478      17
   3  -1145.43252   1628.432        0.1195        -0.021      16
   4  -1145.44206   1632.008        0.0659        -0.039      13
   5  -1145.44913   1633.096        0.0396        -0.026      14
   6  -1145.45894   1633.817        0.0301        -0.012      15

VASP's OSZICAR for S19, on the final 4×4×3 k-mesh:
       N       E                     dE             d eps       ncg     rms          rms(c)
DAV:   1     0.275600436742E+04    0.27560E+04   -0.14551E+05 34744   0.446E+03
DAV:   2    -0.397412474411E+03   -0.31534E+04   -0.30795E+04 36090   0.870E+02
DAV:   3    -0.115583512245E+04   -0.75842E+03   -0.73242E+03 41220   0.280E+02
DAV:   4    -0.122521310963E+04   -0.69378E+02   -0.67731E+02 43656   0.106E+02
DAV:   5    -0.122793770643E+04   -0.27246E+01   -0.26567E+01 41784   0.193E+01
DAV:   6    -0.122814871243E+04   -0.21101E+00   -0.20814E+00 31552   0.450E+00    0.647E+01
DAV:   7    -0.114436544170E+04    0.83783E+02   -0.28705E+01 34472   0.215E+01    0.665E+01
DAV:   8    -0.114545734636E+04   -0.10919E+01   -0.72017E+00 37616   0.696E+00    0.490E+01
DAV:   9    -0.114538182377E+04    0.75523E-01   -0.16290E+00 35680   0.422E+00    0.294E+01
DAV:  10    -0.114537869597E+04    0.31278E-02   -0.19225E+00 36456   0.392E+00    0.112E+01
DAV:  11    -0.114546832898E+04   -0.89633E-01   -0.35983E-01 32398   0.182E+00    0.565E+00
DAV:  12    -0.114546261661E+04    0.57124E-02   -0.69224E-02 39472   0.120E+00    0.511E+00
DAV:  13    -0.114546532352E+04   -0.27069E-02   -0.25851E-02 27110   0.386E-01    0.282E+00
DAV:  14    -0.114546868625E+04   -0.33627E-02   -0.11961E-02 39904   0.371E-01    0.138E+00
DAV:  15    -0.114546971484E+04   -0.10286E-02   -0.46252E-03 28924   0.168E-01    0.824E-01
DAV:  16    -0.114547033834E+04   -0.62350E-03   -0.19758E-03 35504   0.129E-01    0.496E-01
DAV:  17    -0.114547052900E+04   -0.19066E-03   -0.41463E-04 30406   0.672E-02    0.291E-01
DAV:  18    -0.114547065575E+04   -0.12675E-03   -0.69647E-04 34646   0.879E-02    0.868E-02
DAV:  19    -0.114547067004E+04   -0.14295E-04   -0.24575E-04 24532   0.353E-02    0.945E-02
DAV:  20    -0.114547065986E+04    0.10187E-04   -0.14710E-05 14624   0.364E-02
   1 F= -.11454707E+04 E0= -.11454583E+04  d E =-.247124E-01  mag=     2.0010

S21, as DFT relaxed it:
P1; a 11.750, b 11.788, c 14.515, α 67.4, β 81.3, γ 60.4
Bi 0.180 0.429 0.985
Bi 0.298 0.009 0.982
Bi 0.480 0.561 0.986
Sb 0.754 0.747 0.964
W 0.347 0.986 0.478
W 0.020 0.663 0.454
W 0.669 0.311 0.487
I 0.820 0.132 0.836
I 0.561 0.946 0.363
I 0.555 0.013 0.841
I 0.887 0.271 0.385
I 0.084 0.004 0.105
I 0.229 0.258 0.354
I 0.263 0.886 0.850
I 0.136 0.310 0.840
I 0.474 0.364 0.611
I 0.518 0.706 0.120
I 0.669 0.282 0.111
I 0.373 0.139 0.109
I 0.548 0.294 0.365
I 0.964 0.726 0.830
I 0.825 0.914 0.037
I 0.693 0.603 0.851
I 0.230 0.564 0.106
I 0.410 0.462 0.850
I 0.953 0.430 0.111
I 0.232 0.629 0.344
I 0.912 0.631 0.321
I 0.136 0.032 0.586
I 0.466 0.719 0.602
I 0.804 0.337 0.641
I 0.815 0.698 0.572
I 0.787 0.043 0.598
I 0.453 0.048 0.590
I 0.134 0.701 0.582
I 0.598 0.582 0.405
I 0.901 0.941 0.349
I 0.255 0.924 0.358
I 0.131 0.389 0.557
Bi has 6 I at 2.86–3.40 Å; Sb has 6 I at 2.87–3.41 Å; W has 5 or 6 I at 2.56–2.74 Å; I–I contacts of 2.90–3.03 Å.

The relaxation of S21 on the coarser k-mesh, printed by the script:
step    energy/eV  volume/Å³  force/(eV/Å)  pressure/GPa  cycles
   1  -1145.27336   1539.805        0.2385         0.851      23
   2  -1145.36882   1570.804        0.2387         0.556      55
   3  -1145.44187   1602.339        0.2367         0.151      14
   4  -1145.47437   1612.535        0.0448         0.003      16
   5  -1145.48023   1611.796        0.0255        -0.018      16

VASP's OSZICAR for S21, on the final 3×3×2 k-mesh:
       N       E                     dE             d eps       ncg     rms          rms(c)
DAV:   1    -0.114769597563E+04   -0.11477E+04   -0.12758E+01  6020   0.118E+01    0.529E+01
DAV:   2    -0.115321838818E+04   -0.55224E+01   -0.24765E+01  5976   0.129E+01    0.522E+01
DAV:   3    -0.114488547544E+04    0.83329E+01   -0.42788E+00  6080   0.697E+00    0.331E+01
DAV:   4    -0.114859639368E+04   -0.37109E+01   -0.42468E+00  6032   0.677E+00    0.145E+01
DAV:   5    -0.114513119897E+04    0.34652E+01   -0.95004E+00  6072   0.549E+00    0.418E+00
DAV:   6    -0.114550028551E+04   -0.36909E+00   -0.88440E-01  5720   0.267E+00    0.285E+00
DAV:   7    -0.114549662632E+04    0.36592E-02   -0.23131E-01  6336   0.131E+00    0.272E+00
DAV:   8    -0.114550066292E+04   -0.40366E-02   -0.34779E-02  5972   0.576E-01    0.132E+00
DAV:   9    -0.114549753374E+04    0.31292E-02   -0.12794E-02  6256   0.322E-01    0.622E-01
DAV:  10    -0.114549835846E+04   -0.82472E-03   -0.83217E-03  6072   0.217E-01    0.647E-01
DAV:  11    -0.114549758805E+04    0.77041E-03   -0.22472E-03  5480   0.122E-01    0.441E-01
DAV:  12    -0.114549768960E+04   -0.10156E-03   -0.35093E-04  6632   0.709E-02    0.468E-01
DAV:  13    -0.114549763025E+04    0.59350E-04   -0.23879E-04  5176   0.484E-02    0.414E-01
DAV:  14    -0.114549730413E+04    0.32612E-03   -0.72653E-04  5348   0.709E-02    0.138E-01
DAV:  15    -0.114549737372E+04   -0.69582E-04   -0.40321E-04  5532   0.478E-02    0.158E-01
DAV:  16    -0.114549736913E+04    0.45914E-05   -0.17146E-05  2992   0.288E-02
   1 F= -.11454974E+04 E0= -.11454974E+04  d E =-.562565E-16

S23, as DFT relaxed it:
P1; a 11.787, b 11.832, c 14.435, α 73.2, β 69.0, γ 60.2
Bi 0.216 0.377 0.038
Bi 0.513 0.953 0.037
Bi 0.956 0.834 0.006
Sb 0.397 0.652 0.032
W 0.791 0.490 0.538
W 0.496 0.165 0.502
W 0.147 0.826 0.538
I 0.859 0.093 0.081
I 0.982 0.388 0.678
I 0.552 0.468 0.163
I 0.316 0.681 0.653
I 0.199 0.869 0.876
I 0.695 0.329 0.663
I 0.285 0.887 0.161
I 0.131 0.609 0.162
I 0.987 0.967 0.409
I 0.614 0.730 0.908
I 0.765 0.992 0.873
I 0.472 0.461 0.906
I 0.026 0.027 0.642
I 0.993 0.318 0.163
I 0.911 0.253 0.874
I 0.713 0.767 0.162
I 0.328 0.175 0.897
I 0.431 0.165 0.159
I 0.045 0.587 0.901
I 0.665 0.024 0.626
I 0.377 0.359 0.618
I 0.633 0.583 0.423
I 0.941 0.623 0.446
I 0.279 0.636 0.417
I 0.319 0.313 0.394
I 0.323 0.930 0.415
I 0.987 0.296 0.436
I 0.631 0.971 0.388
I 0.976 0.729 0.651
I 0.339 0.051 0.623
I 0.634 0.679 0.654
I 0.671 0.265 0.385
Bi has 6 I at 2.89–3.40 Å; Sb has 5 I at 2.79–3.24 Å; W has 5 or 6 I at 2.56–2.75 Å; I–I contacts of 2.88–3.08 Å.

The relaxation of S23 on the coarser k-mesh, printed by the script:
step    energy/eV  volume/Å³  force/(eV/Å)  pressure/GPa  cycles
   1  -1145.31614   1544.942        0.2621         0.809      21
   2  -1145.40702   1576.044        0.2667         0.544      20
   3  -1145.51063   1614.423        0.0541          0.02      15
   4  -1145.51442   1615.634        0.0218        -0.011      14

VASP's OSZICAR for S23, on the final 3×3×2 k-mesh:
       N       E                     dE             d eps       ncg     rms          rms(c)
DAV:   1    -0.114793485413E+04   -0.11479E+04   -0.10935E+01  6036   0.120E+01    0.547E+01
DAV:   2    -0.115210969231E+04   -0.41748E+01   -0.14638E+01  6088   0.120E+01    0.472E+01
DAV:   3    -0.114661854175E+04    0.54912E+01   -0.98336E+00  5964   0.954E+00    0.317E+01
DAV:   4    -0.114922260117E+04   -0.26041E+01   -0.67200E+00  5864   0.673E+00    0.201E+01
DAV:   5    -0.114521850118E+04    0.40041E+01   -0.65736E+00  5688   0.691E+00    0.371E+00
DAV:   6    -0.114549683368E+04   -0.27833E+00   -0.13373E+00  5800   0.267E+00    0.201E+00
DAV:   7    -0.114553871016E+04   -0.41876E-01   -0.26698E-01  6612   0.159E+00    0.231E+00
DAV:   8    -0.114553353974E+04    0.51704E-02   -0.29542E-02  5872   0.428E-01    0.115E+00
DAV:   9    -0.114553446900E+04   -0.92927E-03   -0.59527E-03  6388   0.293E-01    0.821E-01
DAV:  10    -0.114553016730E+04    0.43017E-02   -0.96994E-03  5692   0.270E-01    0.434E-01
DAV:  11    -0.114553003806E+04    0.12924E-03   -0.81760E-03  5776   0.201E-01    0.237E-01
DAV:  12    -0.114553035194E+04   -0.31388E-03   -0.20276E-03  5672   0.128E-01    0.229E-01
DAV:  13    -0.114553038217E+04   -0.30232E-04   -0.20929E-04  6116   0.734E-02    0.211E-01
DAV:  14    -0.114553021835E+04    0.16382E-03   -0.13677E-04  4888   0.357E-02    0.135E-01
DAV:  15    -0.114553016898E+04    0.49370E-04   -0.59351E-04  5324   0.515E-02    0.735E-02
DAV:  16    -0.114553016145E+04    0.75289E-05   -0.12435E-04  5140   0.299E-02    0.623E-02
DAV:  17    -0.114553016741E+04   -0.59603E-05   -0.72519E-06  2504   0.206E-02
   1 F= -.11455302E+04 E0= -.11455302E+04  d E =-.103759E-22

S24, as DFT relaxed it:
P1; a 11.802, b 11.818, c 13.540, α 82.8, β 82.0, γ 60.1
Bi 0.780 0.845 0.010
Bi 0.646 0.549 0.016
Bi 0.471 0.272 0.042
Sb 0.198 0.726 0.020
W 0.828 0.883 0.533
W 0.163 0.240 0.531
W 0.498 0.557 0.514
I 0.160 0.172 0.180
I 0.597 0.996 0.639
I 0.361 0.752 0.148
I 0.270 0.660 0.633
I 0.874 0.388 0.888
I 0.936 0.965 0.646
I 0.667 0.310 0.152
I 0.798 0.601 0.151
I 0.730 0.443 0.405
I 0.451 0.513 0.891
I 0.266 0.218 0.969
I 0.600 0.808 0.890
I 0.576 0.328 0.632
I 0.954 0.884 0.145
I 0.174 0.937 0.889
I 0.245 0.463 0.170
I 0.711 0.101 0.885
I 0.557 0.015 0.168
I 0.032 0.669 0.887
I 0.931 0.290 0.624
I 0.263 0.998 0.619
I 0.062 0.769 0.418
I 0.735 0.791 0.408
I 0.425 0.781 0.405
I 0.385 0.156 0.412
I 0.397 0.474 0.396
I 0.751 0.100 0.408
I 0.049 0.452 0.413
I 0.602 0.633 0.642
I 0.228 0.337 0.660
I 0.900 0.662 0.648
I 0.085 0.118 0.385
Bi has 6 I at 2.88–3.41 Å; Sb has 6 I at 2.79–3.34 Å; W has 6 I at 2.59–3.07 Å; I–I contacts of 2.88–3.05 Å.

The relaxation of S24 on the coarser k-mesh, printed by the script:
step    energy/eV  volume/Å³  force/(eV/Å)  pressure/GPa  cycles
   1  -1145.28743   1544.435         0.257         0.838      21
   2  -1145.38021   1575.528        0.2538         0.553      24
   3  -1145.47642   1612.705        0.1131          0.04      22
   4  -1145.48709   1618.479        0.0723        -0.034      14
   5  -1145.49217   1617.686        0.0164        -0.021      16

VASP's OSZICAR for S24, on the final 3×3×2 k-mesh:
       N       E                     dE             d eps       ncg     rms          rms(c)
DAV:   1    -0.114662045677E+04   -0.11466E+04   -0.92165E+00  5760   0.109E+01    0.674E+01
DAV:   2    -0.114716301549E+04   -0.54256E+00   -0.35818E+00  5912   0.612E+00    0.351E+01
DAV:   3    -0.115841899316E+04   -0.11256E+02   -0.19545E+01  5700   0.138E+01    0.342E+01
DAV:   4    -0.114650053874E+04    0.11918E+02   -0.92036E+00  5472   0.729E+00    0.853E+00
DAV:   5    -0.114597873810E+04    0.52180E+00   -0.21678E+00  7000   0.545E+00    0.564E+00
DAV:   6    -0.114589803484E+04    0.80703E-01   -0.40299E-01  5344   0.125E+00    0.438E+00
DAV:   7    -0.114567296188E+04    0.22507E+00   -0.11483E-01  7036   0.106E+00    0.366E+00
DAV:   8    -0.114556521528E+04    0.10775E+00   -0.12466E-01  5848   0.690E-01    0.208E+00
DAV:   9    -0.114552689693E+04    0.38318E-01   -0.76106E-02  7112   0.630E-01    0.152E+00
DAV:  10    -0.114552113854E+04    0.57584E-02   -0.25375E-02  5292   0.319E-01    0.998E-01
DAV:  11    -0.114551934855E+04    0.17900E-02   -0.91279E-03  7092   0.240E-01    0.770E-01
DAV:  12    -0.114552135298E+04   -0.20044E-02   -0.84351E-04  4984   0.814E-02    0.625E-01
DAV:  13    -0.114551768442E+04    0.36686E-02   -0.29013E-03  5512   0.146E-01    0.210E-01
DAV:  14    -0.114551822309E+04   -0.53866E-03   -0.31956E-03  5544   0.105E-01    0.183E-01
DAV:  15    -0.114551826560E+04   -0.42512E-04   -0.27523E-04  6404   0.707E-02    0.227E-01
DAV:  16    -0.114551826540E+04    0.20195E-06   -0.77234E-06  3076   0.190E-02
   1 F= -.11455183E+04 E0= -.11455183E+04  d E =-.700614E-23

S25, as DFT relaxed it:
P1; a 11.427, b 11.500, c 14.508, α 100.8, β 90.2, γ 118.8
Bi 0.696 0.625 0.984
Bi 0.523 0.909 0.001
Bi 0.244 0.450 0.978
Sb 0.831 0.325 0.996
W 0.107 0.284 0.459
W 0.443 0.965 0.533
W 0.627 0.455 0.457
I 0.147 0.003 0.889
I 0.069 0.448 0.604
I 0.440 0.404 0.853
I 0.497 0.458 0.309
I 0.937 0.848 0.132
I 0.063 0.116 0.576
I 0.721 0.820 0.866
I 0.874 0.537 0.876
I 0.061 0.818 0.717
I 0.504 0.687 0.119
I 0.369 0.983 0.131
I 0.667 0.411 0.111
I 0.837 0.798 0.315
I 0.000 0.254 0.843
I 0.225 0.237 0.077
I 0.281 0.685 0.870
I 0.805 0.135 0.117
I 0.568 0.100 0.871
I 0.080 0.539 0.119
I 0.195 0.855 0.442
I 0.519 0.182 0.405
I 0.184 0.144 0.334
I 0.191 0.487 0.367
I 0.717 0.472 0.630
I 0.704 0.115 0.602
I 0.743 0.742 0.501
I 0.393 0.432 0.553
I 0.392 0.781 0.625
I 0.847 0.487 0.381
I 0.510 0.858 0.376
I 0.862 0.164 0.384
I 0.390 0.131 0.651
Bi has 6 I at 2.87–3.40 Å; Sb has 6 I at 2.89–3.20 Å; W has 5 or 6 I at 2.55–3.03 Å; I–I contacts of 2.77–2.96 Å.

The relaxation of S25 on the coarser k-mesh, printed by the script:
step    energy/eV  volume/Å³  force/(eV/Å)  pressure/GPa  cycles
   1  -1145.28784    1567.91        0.2103         0.736      22
   2  -1145.35307   1599.474        0.2032         0.472      17
   3  -1145.42625     1625.1        0.0516         0.013      14
   4  -1145.43281   1630.998        0.0384        -0.038      14

VASP's OSZICAR for S25, on the final 4×4×3 k-mesh:
       N       E                     dE             d eps       ncg     rms          rms(c)
DAV:   1     0.280310331818E+04    0.28031E+04   -0.14527E+05 34656   0.445E+03
DAV:   2    -0.404098381372E+03   -0.32072E+04   -0.30835E+04 36252   0.875E+02
DAV:   3    -0.115705151821E+04   -0.75295E+03   -0.72716E+03 41340   0.279E+02
DAV:   4    -0.122534987049E+04   -0.68298E+02   -0.66659E+02 43664   0.106E+02
DAV:   5    -0.122804957609E+04   -0.26997E+01   -0.26324E+01 41896   0.192E+01
DAV:   6    -0.122824733352E+04   -0.19776E+00   -0.19491E+00 31624   0.436E+00    0.645E+01
DAV:   7    -0.114437325409E+04    0.83874E+02   -0.28511E+01 34544   0.215E+01    0.663E+01
DAV:   8    -0.114775715177E+04   -0.33839E+01   -0.30073E+01 37216   0.685E+00    0.514E+01
DAV:   9    -0.114514644902E+04    0.26107E+01   -0.20017E+01 36096   0.488E+00    0.281E+01
DAV:  10    -0.114536600053E+04   -0.21955E+00   -0.28861E+00 35328   0.305E+00    0.154E+01
DAV:  11    -0.114543158202E+04   -0.65581E-01   -0.34687E-01 36198   0.193E+00    0.675E+00
DAV:  12    -0.114544257460E+04   -0.10993E-01   -0.70909E-02 35816   0.102E+00    0.442E+00
DAV:  13    -0.114544462582E+04   -0.20512E-02   -0.27197E-02 29396   0.379E-01    0.313E+00
DAV:  14    -0.114544808535E+04   -0.34595E-02   -0.11029E-02 37904   0.434E-01    0.169E+00
DAV:  15    -0.114544946485E+04   -0.13795E-02   -0.37914E-03 31208   0.172E-01    0.905E-01
DAV:  16    -0.114545042921E+04   -0.96436E-03   -0.39242E-03 33414   0.209E-01    0.224E-01
DAV:  17    -0.114545057560E+04   -0.14639E-03   -0.15315E-03 29480   0.838E-02    0.166E-01
DAV:  18    -0.114545057852E+04   -0.29286E-05   -0.15870E-04 30624   0.665E-02    0.180E-01
DAV:  19    -0.114545058082E+04   -0.22947E-05   -0.73430E-06 15168   0.208E-02
   1 F= -.11454506E+04 E0= -.11454332E+04  d E =-.347289E-01  mag=     2.0009

S27, as DFT relaxed it:
P1; a 11.768, b 11.856, c 13.661, α 81.1, β 77.6, γ 60.5
Bi 0.640 0.769 0.011
Bi 0.519 0.466 0.019
Bi 0.334 0.190 0.046
Sb 0.067 0.639 0.015
W 0.290 0.179 0.516
W 0.619 0.510 0.545
W 0.985 0.822 0.512
I 0.002 0.084 0.176
I 0.342 0.967 0.645
I 0.092 0.381 0.172
I 0.082 0.619 0.630
I 0.070 0.837 0.876
I 0.047 0.297 0.643
I 0.215 0.664 0.146
I 0.813 0.811 0.134
I 0.854 0.068 0.371
I 0.339 0.423 0.892
I 0.767 0.302 0.900
I 0.894 0.590 0.885
I 0.011 0.979 0.614
I 0.410 0.941 0.180
I 0.150 0.121 0.971
I 0.521 0.237 0.157
I 0.467 0.734 0.896
I 0.650 0.530 0.155
I 0.587 0.021 0.886
I 0.678 0.290 0.652
I 0.725 0.589 0.653
I 0.226 0.398 0.404
I 0.522 0.058 0.405
I 0.914 0.715 0.396
I 0.552 0.734 0.422
I 0.204 0.779 0.390
I 0.176 0.105 0.409
I 0.505 0.442 0.426
I 0.730 0.930 0.607
I 0.382 0.635 0.659
I 0.383 0.261 0.640
I 0.847 0.403 0.416
Bi has 6 I at 2.87–3.41 Å; Sb has 5 I at 2.80–3.26 Å; W has 5 or 6 I at 2.56–2.80 Å; I–I contacts of 2.89–3.06 Å.

The relaxation of S27 on the coarser k-mesh, printed by the script:
step    energy/eV  volume/Å³  force/(eV/Å)  pressure/GPa  cycles
   1  -1145.26809    1547.21        0.2518         0.812      21
   2  -1145.35616   1578.357        0.2476         0.533      17
   3  -1145.45654   1607.908        0.0776         0.078      20
   4  -1145.46511   1616.935        0.0419         -0.02      14
   5  -1145.46692   1616.886        0.0078        -0.011      15

VASP's OSZICAR for S27, on the final 3×3×2 k-mesh:
       N       E                     dE             d eps       ncg     rms          rms(c)
DAV:   1    -0.115288360021E+04   -0.11529E+04   -0.16789E+01  5208   0.151E+01    0.575E+01
DAV:   2    -0.114790930812E+04    0.49743E+01   -0.88636E+00  6204   0.103E+01    0.365E+01
DAV:   3    -0.115154087422E+04   -0.36316E+01   -0.22208E+01  6312   0.127E+01    0.351E+01
DAV:   4    -0.114583999637E+04    0.57009E+01   -0.97690E+00  5932   0.789E+00    0.944E+00
DAV:   5    -0.114553370473E+04    0.30629E+00   -0.26482E+00  6328   0.440E+00    0.472E+00
DAV:   6    -0.114556853216E+04   -0.34827E-01   -0.63746E-01  6464   0.213E+00    0.355E+00
DAV:   7    -0.114556133848E+04    0.71937E-02   -0.71087E-02  6488   0.842E-01    0.305E+00
DAV:   8    -0.114555105348E+04    0.10285E-01   -0.19595E-02  5888   0.354E-01    0.269E+00
DAV:   9    -0.114552320208E+04    0.27851E-01   -0.92839E-02  5224   0.603E-01    0.164E+00
DAV:  10    -0.114552531851E+04   -0.21164E-02   -0.21441E-02  6660   0.446E-01    0.524E-01
DAV:  11    -0.114552379392E+04    0.15246E-02   -0.53116E-03  5464   0.200E-01    0.345E-01
DAV:  12    -0.114552431681E+04   -0.52289E-03   -0.20999E-03  6212   0.114E-01    0.261E-01
DAV:  13    -0.114552452400E+04   -0.20718E-03   -0.28365E-04  5632   0.551E-02    0.230E-01
DAV:  14    -0.114552429715E+04    0.22685E-03   -0.30036E-04  5272   0.547E-02    0.146E-01
DAV:  15    -0.114552434104E+04   -0.43890E-04   -0.13744E-04  5228   0.280E-02    0.722E-02
DAV:  16    -0.114552433992E+04    0.11176E-05   -0.83336E-06  3068   0.182E-02
   1 F= -.11455243E+04 E0= -.11455243E+04  d E =-.893213E-14

S30, as DFT relaxed it:
P1; a 11.702, b 11.765, c 13.844, α 100.7, β 93.0, γ 119.2
Bi 0.382 0.644 0.010
Bi 0.516 0.083 0.042
Bi 0.690 0.524 0.015
Sb 0.957 0.343 0.006
W 0.667 0.499 0.521
W 0.340 0.836 0.533
W 0.987 0.166 0.506
I 0.136 0.026 0.163
I 0.605 0.657 0.642
I 0.937 0.596 0.147
I 0.913 0.298 0.631
I 0.962 0.138 0.868
I 0.912 0.631 0.628
I 0.802 0.163 0.140
I 0.205 0.434 0.137
I 0.055 0.991 0.358
I 0.665 0.251 0.886
I 0.225 0.008 0.966
I 0.114 0.557 0.889
I 0.925 0.963 0.594
I 0.651 0.737 0.144
I 0.521 0.844 0.888
I 0.534 0.330 0.166
I 0.831 0.689 0.883
I 0.400 0.887 0.173
I 0.408 0.427 0.879
I 0.265 0.966 0.678
I 0.265 0.640 0.633
I 0.730 0.334 0.405
I 0.421 0.363 0.411
I 0.077 0.334 0.389
I 0.423 0.705 0.400
I 0.750 0.020 0.390
I 0.745 0.659 0.395
I 0.400 0.029 0.440
I 0.231 0.274 0.605
I 0.588 0.970 0.640
I 0.584 0.328 0.643
I 0.097 0.694 0.423
Bi has 6 I at 2.89–3.32 Å; Sb has 6 I at 2.81–3.35 Å; W has 6 I at 2.57–3.04 Å; I–I contacts of 2.94–2.98 Å.

The relaxation of S30 on the coarser k-mesh, printed by the script:
step    energy/eV  volume/Å³  force/(eV/Å)  pressure/GPa  cycles
   1  -1145.21735    1533.49        0.2572         0.862      16
   2   -1145.3188   1564.361        0.2579         0.543      34
   3    -1145.429   1597.646         0.079         0.066      15
   4   -1145.4373   1612.115        0.0242        -0.053      14

VASP's OSZICAR for S30, on the final 3×3×2 k-mesh:
       N       E                     dE             d eps       ncg     rms          rms(c)
DAV:   1    -0.114701060261E+04   -0.11470E+04   -0.94899E+00  5748   0.111E+01    0.663E+01
DAV:   2    -0.114794616451E+04   -0.93556E+00   -0.94735E+00  5668   0.687E+00    0.340E+01
DAV:   3    -0.116125350389E+04   -0.13307E+02   -0.30458E+01  5856   0.160E+01    0.393E+01
DAV:   4    -0.114765370548E+04    0.13600E+02   -0.11866E+01  5864   0.822E+00    0.107E+01
DAV:   5    -0.114606436620E+04    0.15893E+01   -0.25125E+00  6760   0.528E+00    0.682E+00
DAV:   6    -0.114583622768E+04    0.22814E+00   -0.84863E-01  5796   0.177E+00    0.467E+00
DAV:   7    -0.114555499782E+04    0.28123E+00   -0.20959E-01  6976   0.138E+00    0.411E+00
DAV:   8    -0.114553290932E+04    0.22089E-01   -0.11614E-01  5732   0.647E-01    0.230E+00
DAV:   9    -0.114546883557E+04    0.64074E-01   -0.64938E-02  6904   0.637E-01    0.180E+00
DAV:  10    -0.114544978743E+04    0.19048E-01   -0.49844E-02  5628   0.457E-01    0.632E-01
DAV:  11    -0.114545295757E+04   -0.31701E-02   -0.19004E-02  6688   0.357E-01    0.999E-01
DAV:  12    -0.114545346395E+04   -0.50637E-03   -0.12287E-03  5660   0.956E-02    0.613E-01
DAV:  13    -0.114545378858E+04   -0.32464E-03   -0.19248E-04  5880   0.608E-02    0.613E-01
DAV:  14    -0.114545291094E+04    0.87765E-03   -0.64844E-04  5436   0.710E-02    0.207E-01
DAV:  15    -0.114545305854E+04   -0.14760E-03   -0.11228E-03  5236   0.610E-02    0.109E-01
DAV:  16    -0.114545305937E+04   -0.82791E-06   -0.13226E-04  6004   0.412E-02    0.118E-01
DAV:  17    -0.114545305144E+04    0.79276E-05   -0.62107E-06  2852   0.204E-02
   1 F= -.11454531E+04 E0= -.11454531E+04  d E =-.573099E-18

F3-2, as DFT relaxed it:
P1; a 11.693, b 11.763, c 13.853, α 100.7, β 93.2, γ 119.2
Bi 0.383 0.645 0.010
Bi 0.517 0.083 0.042
Bi 0.691 0.525 0.015
Sb 0.957 0.344 0.007
W 0.669 0.501 0.521
W 0.342 0.837 0.534
W 0.990 0.167 0.506
I 0.137 0.026 0.164
I 0.607 0.658 0.642
I 0.938 0.597 0.147
I 0.916 0.299 0.630
I 0.961 0.138 0.869
I 0.915 0.633 0.630
I 0.803 0.164 0.140
I 0.206 0.435 0.137
I 0.056 0.991 0.358
I 0.665 0.251 0.886
I 0.225 0.009 0.967
I 0.114 0.558 0.889
I 0.927 0.964 0.594
I 0.652 0.737 0.145
I 0.521 0.845 0.889
I 0.536 0.331 0.166
I 0.830 0.690 0.884
I 0.402 0.888 0.174
I 0.407 0.427 0.879
I 0.268 0.966 0.679
I 0.267 0.641 0.633
I 0.732 0.335 0.406
I 0.423 0.364 0.411
I 0.079 0.334 0.389
I 0.425 0.706 0.401
I 0.751 0.021 0.390
I 0.747 0.659 0.395
I 0.401 0.029 0.440
I 0.234 0.275 0.605
I 0.590 0.971 0.640
I 0.587 0.330 0.644
I 0.098 0.694 0.423
Bi has 6 I at 2.89–3.32 Å; Sb has 6 I at 2.81–3.35 Å; W has 6 I at 2.57–3.03 Å; I–I contacts of 2.94–2.97 Å.

The relaxation of F3-2 on the coarser k-mesh, printed by the script:
step    energy/eV  volume/Å³  force/(eV/Å)  pressure/GPa  cycles
   1  -1145.21943   1533.819        0.2562         0.853      37
   2  -1145.31987   1564.697        0.2549         0.562      34
   3  -1145.43147   1601.285         0.067          0.06      15
   4  -1145.43799   1611.049        0.0258        -0.018      14

VASP's OSZICAR for F3-2, on the final 3×3×2 k-mesh:
       N       E                     dE             d eps       ncg     rms          rms(c)
DAV:   1    -0.114770515655E+04   -0.11477E+04   -0.97481E+00  5684   0.113E+01    0.668E+01
DAV:   2    -0.114865123042E+04   -0.94607E+00   -0.11469E+01  5536   0.763E+00    0.331E+01
DAV:   3    -0.116111606489E+04   -0.12465E+02   -0.29460E+01  6112   0.167E+01    0.400E+01
DAV:   4    -0.114773687556E+04    0.13379E+02   -0.12646E+01  5520   0.786E+00    0.111E+01
DAV:   5    -0.114606467782E+04    0.16722E+01   -0.26893E+00  7192   0.599E+00    0.673E+00
DAV:   6    -0.114569174622E+04    0.37293E+00   -0.10684E+00  5424   0.184E+00    0.414E+00
DAV:   7    -0.114553608593E+04    0.15566E+00   -0.21215E-01  7328   0.149E+00    0.499E+00
DAV:   8    -0.114556969969E+04   -0.33614E-01   -0.57660E-02  5104   0.442E-01    0.423E+00
DAV:   9    -0.114562342633E+04   -0.53727E-01   -0.55694E-03  6864   0.421E-01    0.477E+00
DAV:  10    -0.114556831374E+04    0.55113E-01   -0.14491E-02  5216   0.278E-01    0.692E+00
DAV:  11    -0.114556722812E+04    0.10856E-02   -0.23276E-01  4808   0.107E+00    0.655E+00
DAV:  12    -0.114546365409E+04    0.10357E+00   -0.18296E-01  6128   0.107E+00    0.510E+00
DAV:  13    -0.114547351603E+04   -0.98619E-02   -0.63668E-02  5340   0.541E-01    0.471E+00
DAV:  14    -0.114546638159E+04    0.71344E-02   -0.10736E-02  6860   0.449E-01    0.348E+00
DAV:  15    -0.114546319879E+04    0.31828E-02   -0.18679E-03  5172   0.980E-02    0.310E+00
DAV:  16    -0.114545722593E+04    0.59729E-02   -0.67504E-03  5884   0.185E-01    0.179E+00
DAV:  17    -0.114545359205E+04    0.36339E-02   -0.78351E-03  4988   0.177E-01    0.865E-01
DAV:  18    -0.114545279302E+04    0.79903E-03   -0.30163E-03  6992   0.167E-01    0.724E-01
DAV:  19    -0.114545277051E+04    0.22514E-04   -0.57220E-04  5132   0.563E-02    0.682E-01
DAV:  20    -0.114545279326E+04   -0.22756E-04   -0.23189E-05  3848   0.402E-02    0.675E-01
DAV:  21    -0.114545275055E+04    0.42715E-04   -0.75880E-06  2568   0.217E-02    0.657E-01
DAV:  22    -0.114545298482E+04   -0.23427E-03   -0.61028E-05  4788   0.346E-02    0.738E-01
DAV:  23    -0.114545241454E+04    0.57028E-03   -0.94664E-04  4848   0.660E-02    0.379E-01
DAV:  24    -0.114545243187E+04   -0.17329E-04   -0.13592E-04  6300   0.419E-02    0.343E-01
DAV:  25    -0.114545240683E+04    0.25037E-04   -0.11310E-05  2708   0.160E-02    0.304E-01
DAV:  26    -0.114545235353E+04    0.53305E-04   -0.12709E-04  5852   0.332E-02    0.152E-01
DAV:  27    -0.114545235882E+04   -0.52954E-05   -0.88665E-06  2624   0.156E-02
   1 F= -.11454524E+04 E0= -.11454524E+04  d E =-.649799E-18

S3373, as DFT relaxed it:
P321; a 16.475, b 16.475, c 6.591, α 90.0, β 90.0, γ 120.0
Bi 3f 0.250 0.000 0.500
Sb 1a 0.000 0.000 0.000
W 3f 0.516 0.000 0.500
I 6g 0.579 0.919 0.257
I 6g 0.822 0.646 0.244
I 6g 0.566 0.649 0.254
I 6g 0.105 0.178 0.242
I 6g 0.429 0.848 0.732
I 2d 0.333 0.667 0.271
Bi has 6 I at 3.04–3.09 Å; Sb has 6 I at 3.01 Å; W has 6 I at 2.61–2.85 Å.

The relaxation of S3373 on the coarser k-mesh, printed by the script:
step    energy/eV  volume/Å³  force/(eV/Å)  pressure/GPa  cycles
   1  -1143.22753   1486.411        0.0838         0.836      26
   2  -1143.32855   1516.322        0.0897         0.505      17
   3  -1143.38835   1549.249        0.0168        -0.006      14

VASP's OSZICAR for S3373, on the final 5×3×3 k-mesh:
       N       E                     dE             d eps       ncg     rms          rms(c)
DAV:   1     0.282936716085E+04    0.28294E+04   -0.14609E+05 14920   0.444E+03
DAV:   2    -0.401999911644E+03   -0.32314E+04   -0.30951E+04 15388   0.851E+02
DAV:   3    -0.115802832513E+04   -0.75603E+03   -0.72915E+03 17608   0.279E+02
DAV:   4    -0.122662204866E+04   -0.68594E+02   -0.66837E+02 18656   0.105E+02
DAV:   5    -0.122919102055E+04   -0.25690E+01   -0.25201E+01 17768   0.196E+01
DAV:   6    -0.122935633191E+04   -0.16531E+00   -0.16388E+00 12624   0.419E+00    0.641E+01
DAV:   7    -0.114243944083E+04    0.86917E+02   -0.20944E+01 15120   0.220E+01    0.668E+01
DAV:   8    -0.115618765515E+04   -0.13748E+02   -0.13709E+02 15584   0.635E+00    0.588E+01
DAV:   9    -0.114252035576E+04    0.13667E+02   -0.63630E+01 15924   0.453E+00    0.400E+01
DAV:  10    -0.114330335955E+04   -0.78300E+00   -0.32456E+00 16028   0.319E+00    0.289E+01
DAV:  11    -0.114340595402E+04   -0.10259E+00   -0.24848E+00 15692   0.377E+00    0.236E+01
DAV:  12    -0.114348514623E+04   -0.79192E-01   -0.24160E-01 13424   0.150E+00    0.191E+01
DAV:  13    -0.114343886698E+04    0.46279E-01   -0.82102E-02 13956   0.102E+00    0.157E+01
DAV:  14    -0.114345008100E+04   -0.11214E-01   -0.42895E-02 13612   0.695E-01    0.140E+01
DAV:  15    -0.114343387083E+04    0.16210E-01   -0.26945E-02 12992   0.410E-01    0.104E+01
DAV:  16    -0.114344485902E+04   -0.10988E-01   -0.40976E-02 14560   0.634E-01    0.350E+00
DAV:  17    -0.114344338596E+04    0.14731E-02   -0.15026E-02 13704   0.299E-01    0.211E+00
DAV:  18    -0.114344558576E+04   -0.21998E-02   -0.30923E-03 15240   0.231E-01    0.223E+00
DAV:  19    -0.114344520779E+04    0.37797E-03   -0.31781E-03 12480   0.166E-01    0.664E-01
DAV:  20    -0.114344536418E+04   -0.15639E-03   -0.12750E-03 14924   0.107E-01    0.256E-01
DAV:  21    -0.114344530178E+04    0.62401E-04   -0.13703E-04 11640   0.333E-02    0.253E-01
DAV:  22    -0.114344529698E+04    0.48015E-05   -0.13593E-04 12528   0.398E-02    0.150E-01
DAV:  23    -0.114344529527E+04    0.17062E-05   -0.31047E-05  7548   0.238E-02
   1 F= -.11434453E+04 E0= -.11433912E+04  d E =-.108192E+00  mag=    -1.6579
